# Thermal expansion and heat capacity: K2Tl2Ag2Sn9Au3Cl27, polymorph S153

The nominal charges in K2Tl2Ag2Sn9Au3Cl27 are K +1, Tl +1, Ag +1, Sn +2, Au +1 and Cl -1.

Thermal expansion and heat capacity of polymorph S153, from harmonic phonons in the learned potential
| At 300 K | Value | Error bar | The bar covers |
| --- | --- | --- | --- |
| Volume expansion, first order (10⁻⁶/K) | 112.6 | ±192.5 | supercell, mesh and strain; the two theories |
| Grüneisen parameter, αBV/Cv | 1.09 | ±1.87 | supercell, mesh and strain; the two theories |
| Cp (J/(K mol of atoms)) | 24.80 | ±2.67 | supercell, mesh and strain; the expansion's bar |
| Vibrational entropy (J/(K mol of atoms)) | 45.24 | ±0.02 | supercell, mesh and strain |
| Static bulk modulus (GPa) | 13.4 | ±0.1 | supercell, mesh and strain |
| Cp (J/(g K)) | 0.336 | ±0.036 | supercell, mesh and strain; the expansion's bar |
| Debye temperature of the hot limit, from the mean square frequency (K) | 298 | not calculated | nothing |

Linear expansion of S153 at 300 K, to first order (10⁻⁶/K)
| Run | Along a | Along b | Along c | Least principal value | Middle | Greatest |
| --- | --- | --- | --- | --- | --- | --- |
| Main | 61.4 | 11.9 | 18.2 | −15.7 | 47.2 | 81.1 |
| Repeated with other settings | 45.0 | 22.2 | 31.6 | 5.2 | 47.8 | 60.1 |

Against temperature
| T (K) | Volume expansion, first order (10⁻⁶/K) | Volume expansion, quasi-harmonic over volume (10⁻⁶/K) | Cp, first order (J/(g K)) | Bulk modulus, quasi-harmonic over volume (GPa) |
| --- | --- | --- | --- | --- |
| 100 | 102.8 | 167.0 | 0.253 | 10.1 |
| 200 | 110.8 | none | 0.315 | none |
| 300 | 112.6 | none | 0.336 | none |

Sources of the error bar on the first-order volume expansion of S153, added in quadrature
| Source | Arithmetic | Change (10⁻⁶/K) |
| --- | --- | --- |
| supercell, mesh and strain | 113.12 − 112.57 | 0.55 |
| the two theories | (166.97 − 102.79) × 300/100 | 192.54 |

Limits and warnings
No bar covers anharmonicity beyond the quasi-harmonic level or the functional's error.
Even at 100 K the two routes give 102.8 and 167.0 × 10⁻⁶/K for S153, so their difference may be partly numerical.
For these phonons DFT's structure of S153 was relaxed afresh in the learned potential, which changed it by 0.5% in volume and up to 0.55 Å in an atom's place. The phonons are those of the result, which can differ from the search's structure too.
In S153 52% of the rms force at 300 K isn't harmonic, so its values at that temperature and above are rough.
For Ag in S153 68% of the rms force isn't harmonic at 100 K, so that element's motion is rough from there.
No separate long-range electric term is added to the phonons, so the splitting of longitudinal from transverse optical modes is missing at Γ and rough near it.
Values above room temperature assume that the phase survives.

Wall time and hardware
The relaxation and the phonons at rest, under strain and at each volume, with their tests, in the learned potential, for S153 (45 atoms in the cell): 64 s on one H100 and 20 CPU cores, both shared with up to five other calculations.
